# Thermodynamic integration for In: In2Ni3Si3

Its self-consistent runs, the preliminary ones and those for corrections included. Energies and band edges depend on the program, functional, cutoff and k-points. VASP's pressures are less well converged than its energies
| Program | Functional | Cutoff (eV) | Cell | Å³/atom | k-points | Energy (eV) | Pressure (GPa) | Largest force (eV/Å) |
| --- | --- | --- | --- | --- | --- | --- | --- | --- |
| VASP | r2scan+rvv10 | 600 | In1 | 25.930 | 183 | −22.23762 | −0.217 | 0.0000 |
| VASP | r2scan+rvv10 | 600 | In24 | 28.583 | 14 | −531.59328 | −1.081 | 0.7727 |
| VASP | r2scan+rvv10 | 600 | In20 | 25.638 | 23 | −444.36931 | 0.929 | 0.3776 |
| VASP | r2scan+rvv10 | 600 | In16 | 25.656 | 26 | −354.52394 | 2.591 | 1.1085 |
| VASP | r2scan+rvv10 | 600 | In16 | 26.619 | 38 | −354.93772 | 0.379 | 1.0551 |
| VASP | r2scan+rvv10 | 600 | In24 | 28.265 | 14 | −531.86845 | −0.847 | 1.4911 |
| VASP | r2scan+rvv10 | 600 | In20 | 26.953 | 23 | −444.00234 | −0.772 | 0.4298 |
| VASP | r2scan+rvv10 | 600 | In16 | 27.093 | 26 | −355.05087 | −0.723 | 0.7734 |
| VASP | r2scan+rvv10 | 600 | In16 | 26.601 | 38 | −355.22784 | −0.413 | 0.9672 |
| VASP | r2scan+rvv10 | 600 | In24 | 28.816 | 14 | −531.77511 | −1.298 | 0.7975 |
| VASP | r2scan+rvv10 | 600 | In20 | 27.131 | 23 | −444.15432 | −1.230 | 0.4092 |
| VASP | r2scan+rvv10 | 600 | In16 | 26.319 | 26 | −355.65663 | −0.488 | 0.3980 |
| VASP | r2scan+rvv10 | 600 | In16 | 26.037 | 38 | −355.38769 | 0.345 | 0.5253 |
| VASP | r2scan+rvv10 | 600 | In24 | 25.928 | 14 | −533.78840 | 0.160 | 0.3436 |
| VASP | r2scan+rvv10 | 600 | In20 | 27.587 | 23 | −442.57303 | 0.768 | 1.0811 |
| VASP | r2scan+rvv10 | 600 | In16 | 27.462 | 26 | −355.37204 | −1.868 | 0.5541 |
| VASP | r2scan+rvv10 | 600 | In16 | 29.217 | 38 | −354.05802 | −1.780 | 1.1377 |
| VASP | r2scan+rvv10 | 600 | In24 | 27.960 | 14 | −532.09462 | −0.826 | 1.5153 |
| VASP | r2scan+rvv10 | 600 | In20 | 27.711 | 23 | −443.01608 | −0.157 | 1.1388 |
